# A pull to the peak of the stress for S721: Mg5V4SeS12

Its self-consistent runs, the preliminary ones and those for corrections included. Energies and band edges depend on the cutoff and k-points, and different programs and functionals share no zero
| Program | Functional | Cutoff (eV) | Cell | Å³/atom | k-points | Energy (eV) | Pressure (GPa) | Largest force (eV/Å) |
| --- | --- | --- | --- | --- | --- | --- | --- | --- |
| Our DFT code | r2scan+rvv10 (spin) | 500 | Mg5V4Se1S12 | 18.738 | 14 | −37662.05037 | 0.098 | 0.3627 |
| Our DFT code | r2scan+rvv10 (spin) | 500 | Mg5V4Se1S12 | 18.830 | 51 | −37662.08965 | −0.001 | 0.0068 |
| Our DFT code | r2scan+rvv10 (spin) | 500 | Mg5V4Se1S12 | 18.830 | 52 | −37662.08977 | −0.003 | 0.0094 |
| Our DFT code | r2scan+rvv10 (spin) | 500 | Mg5V4Se1S12 | 18.830 | 123 | −37662.08957 | −0.001 | 0.0079 |
| Our DFT code | r2scan+rvv10 (spin) | 500 | Mg5V4Se1S12 | 18.912 | 46 | −37662.07718 | −0.225 | 0.0011 |
| Our DFT code | r2scan+rvv10 (spin) | 500 | Mg5V4Se1S12 | 19.102 | 46 | −37662.06616 | −0.857 | 0.0016 |
| Our DFT code | r2scan+rvv10 (spin) | 500 | Mg5V4Se1S12 | 19.102 | 46 | −37662.06480 | −0.825 | 0.0015 |
| Our DFT code | r2scan+rvv10 (spin) | 500 | Mg5V4Se1S12 | 18.911 | 46 | −37662.06871 | −0.230 | 0.0022 |
| Our DFT code | r2scan+rvv10 (spin) | 500 | Mg5V4Se1S12 | 18.911 | 98 | −37662.06923 | −0.235 | 0.0019 |
| Our DFT code | r2scan+rvv10 (spin) | 500 | Mg5V4Se1S12 | 18.911 | 46 | −37662.06830 | −0.251 | 0.0016 |
| Our DFT code | r2scan+rvv10 (spin) | 500 | Mg5V4Se1S12 | 18.911 | 46 | −37662.07077 | −0.228 | 0.0008 |
| Our DFT code | r2scan+rvv10 (spin) | 500 | Mg5V4Se1S12 | 18.935 | 46 | −37662.07819 | −0.288 | 0.0012 |
| Our DFT code | r2scan+rvv10 (spin) | 500 | Mg5V4Se1S12 | 19.237 | 46 | −37661.91453 | −1.061 | 0.0010 |
| Our DFT code | r2scan+rvv10 (spin) | 500 | Mg5V4Se1S12 | 19.237 | 98 | −37661.91497 | −1.062 | 0.0018 |
| Our DFT code | r2scan+rvv10 (spin) | 500 | Mg5V4Se1S12 | 19.259 | 98 | −37661.91526 | −1.129 | 0.0022 |
| Our DFT code | r2scan+rvv10 (spin) | 500 | Mg5V4Se1S12 | 19.668 | 98 | −37661.42164 | −1.979 | 0.0116 |
| Our DFT code | r2scan+rvv10 (spin) | 500 | Mg5V4Se1S12 | 19.719 | 46 | −37661.42639 | −2.060 | 0.0069 |
| Our DFT code | r2scan+rvv10 (spin) | 500 | Mg5V4Se1S12 | 19.755 | 46 | −37661.43197 | −2.042 | 0.0037 |
| Our DFT code | r2scan+rvv10 (spin) | 500 | Mg5V4Se1S12 | 19.743 | 46 | −37661.43205 | −1.995 | 0.0063 |
| Our DFT code | r2scan+rvv10 (spin) | 500 | Mg5V4Se1S12 | 20.193 | 46 | −37660.77435 | −2.476 | 0.0104 |
| Our DFT code | r2scan+rvv10 (spin) | 500 | Mg5V4Se1S12 | 20.291 | 46 | −37660.82463 | −1.974 | 0.0112 |
| Our DFT code | r2scan+rvv10 (spin) | 500 | Mg5V4Se1S12 | 20.378 | 46 | −37660.97515 | −1.871 | 0.0042 |
| Our DFT code | r2scan+rvv10 (spin) | 500 | Mg5V4Se1S12 | 20.441 | 46 | −37661.05420 | −1.845 | 0.0051 |
| Our DFT code | r2scan+rvv10 (spin) | 500 | Mg5V4Se1S12 | 20.197 | 46 | −37661.11874 | −1.107 | 0.0071 |
| Our DFT code | r2scan+rvv10 (spin) | 500 | Mg5V4Se1S12 | 20.115 | 46 | −37661.12514 | −0.874 | 0.0063 |
| Our DFT code | r2scan+rvv10 (spin) | 500 | Mg5V4Se1S12 | 20.095 | 46 | −37661.12633 | −0.820 | 0.0094 |
| Our DFT code | r2scan+rvv10 (spin) | 500 | Mg5V4Se1S12 | 20.090 | 46 | −37661.12669 | −0.812 | 0.0070 |
| Our DFT code | r2scan+rvv10 (spin) | 500 | Mg5V4Se1S12 | 19.505 | 98 | −37661.70547 | −1.646 | 0.0042 |
| Our DFT code | r2scan+rvv10 (spin) | 500 | Mg5V4Se1S12 | 19.492 | 46 | −37661.70543 | −1.626 | 0.0070 |
| Our DFT code | r2scan+rvv10 (spin) | 500 | Mg5V4Se1S12 | 19.972 | 46 | −37661.11877 | −2.279 | 0.0089 |
| Our DFT code | r2scan+rvv10 (spin) | 500 | Mg5V4Se1S12 | 20.030 | 46 | −37661.12939 | −2.317 | 0.0139 |
| Our DFT code | r2scan+rvv10 (spin) | 500 | Mg5V4Se1S12 | 19.994 | 46 | −37661.12773 | −2.249 | 0.0079 |
| Our DFT code | r2scan+rvv10 (spin) | 500 | Mg5V4Se1S12 | 19.870 | 46 | −37661.28324 | −2.125 | 0.0078 |
| Our DFT code | r2scan+rvv10 (spin) | 500 | Mg5V4Se1S12 | 19.879 | 46 | −37661.28480 | −2.129 | 0.0064 |
| Our DFT code | r2scan+rvv10 (spin) | 500 | Mg5V4Se1S12 | 20.113 | 46 | −37660.96546 | −2.333 | 0.0079 |
